# Tests for magnetic moments: Na8Li7Ga7Cu8Br30

The nominal charges in Na8Li7Ga7Cu8Br30 are Na +1, Li +1, Ga +1, Cu +1 and Br -1.

Our DFT code, spin-polarised r²SCAN, polymorph F1 (state F1-1), seeded moments: parallel (some lines and columns)
Crystal: 60 atoms, lattice volume = 1471.671 Å³
Starting moments: Σ|m| = 60 μB on 60 of 60 sites
SCF iter   1: F=-176738.298230 eV  dr2=6.43e1  M=0.000 μB ∫|m|=4.333 μB
SCF iter   2: F=-176769.907150 eV  dr2=1.64e1  M=0.000 μB ∫|m|=3.225 μB
SCF iter  12: F=-176777.212132 eV  dr2=7.92e-5  M=0.000 μB ∫|m|=0.025 μB
SCF iter  22: F=-176777.212185 eV  dr2=7.42e-11  M=0.000 μB ∫|m|=0.000 μB
SCF converged after 22 iterations
Magnetization: 0.0000 μB (273.0000 up, 273.0000 down)
Absolute magnetization: 0.0001 μB (∫|ρ↑−ρ↓|, with the PAW one-centre terms)
E sigma→0 (E₀):  -176777.212185 eV

Our DFT code, spin-polarised r²SCAN, polymorph F1 (state F1-1), seeded moments: opposed 1 (some lines and columns)
Crystal: 60 atoms, lattice volume = 1471.671 Å³
Starting moments: Σ|m| = 60 μB on 60 of 60 sites
SCF iter   1: F=-176737.456017 eV  dr2=6.47e1  M=0.000 μB ∫|m|=5.251 μB
SCF iter   2: F=-176769.569514 eV  dr2=1.63e1  M=0.000 μB ∫|m|=4.361 μB
SCF iter  12: F=-176777.212127 eV  dr2=6.48e-5  M=0.000 μB ∫|m|=0.032 μB
SCF iter  22: F=-176777.212185 eV  dr2=5.58e-11  M=0.000 μB ∫|m|=0.000 μB
SCF converged after 22 iterations
Magnetization: 0.0000 μB (273.0000 up, 273.0000 down)
Absolute magnetization: 0.0001 μB (∫|ρ↑−ρ↓|, with the PAW one-centre terms)
E sigma→0 (E₀):  -176777.212185 eV

Our DFT code, spin-polarised r²SCAN, polymorph F1 (state F1-1), seeded moments: opposed 2 (some lines and columns)
Crystal: 60 atoms, lattice volume = 1471.671 Å³
Starting moments: Σ|m| = 60 μB on 60 of 60 sites
SCF iter   1: F=-176737.430236 eV  dr2=6.47e1  M=0.000 μB ∫|m|=5.065 μB
SCF iter   2: F=-176769.595699 eV  dr2=1.63e1  M=0.000 μB ∫|m|=4.119 μB
SCF iter  11: F=-176777.211991 eV  dr2=7.75e-5  M=0.000 μB ∫|m|=0.076 μB
SCF iter  21: F=-176777.212185 eV  dr2=1.36e-10  M=0.000 μB ∫|m|=0.000 μB
SCF converged after 21 iterations
Magnetization: 0.0000 μB (273.0000 up, 273.0000 down)
Absolute magnetization: 0.0002 μB (∫|ρ↑−ρ↓|, with the PAW one-centre terms)
E sigma→0 (E₀):  -176777.212185 eV

Our DFT code, spin-polarised r²SCAN, polymorph F1-10, seeded moments: parallel (some lines and columns)
Crystal: 60 atoms, lattice volume = 1475.162 Å³
Starting moments: Σ|m| = 60 μB on 60 of 60 sites
SCF iter   1: F=-176735.139157 eV  dr2=6.90e1  M=0.000 μB ∫|m|=4.355 μB
SCF iter   2: F=-176769.050428 eV  dr2=1.79e1  M=0.000 μB ∫|m|=3.239 μB
SCF iter  11: F=-176777.311452 eV  dr2=7.42e-5  M=0.000 μB ∫|m|=0.077 μB
SCF iter  20: F=-176777.311647 eV  dr2=1.06e-9  M=0.000 μB ∫|m|=0.000 μB
SCF converged after 20 iterations
Magnetization: 0.0000 μB (273.0000 up, 273.0000 down)
Absolute magnetization: 0.0001 μB (∫|ρ↑−ρ↓|, with the PAW one-centre terms)
E sigma→0 (E₀):  -176777.311647 eV

Our DFT code, spin-polarised r²SCAN, polymorph F1-10, seeded moments: opposed 1 (some lines and columns)
Crystal: 60 atoms, lattice volume = 1475.162 Å³
Starting moments: Σ|m| = 60 μB on 60 of 60 sites
SCF iter   1: F=-176734.213170 eV  dr2=6.95e1  M=0.000 μB ∫|m|=5.094 μB
SCF iter   2: F=-176768.753642 eV  dr2=1.78e1  M=0.000 μB ∫|m|=4.183 μB
SCF iter  11: F=-176777.311468 eV  dr2=7.73e-5  M=0.000 μB ∫|m|=0.072 μB
SCF iter  21: F=-176777.311647 eV  dr2=6.41e-11  M=0.000 μB ∫|m|=0.000 μB
SCF converged after 21 iterations
Magnetization: 0.0000 μB (273.0000 up, 273.0000 down)
Absolute magnetization: 0.0001 μB (∫|ρ↑−ρ↓|, with the PAW one-centre terms)
E sigma→0 (E₀):  -176777.311647 eV

Our DFT code, spin-polarised r²SCAN, polymorph F1-10, seeded moments: opposed 2 (some lines and columns)
Crystal: 60 atoms, lattice volume = 1475.162 Å³
Starting moments: Σ|m| = 60 μB on 60 of 60 sites
SCF iter   1: F=-176734.291834 eV  dr2=6.95e1  M=0.000 μB ∫|m|=4.874 μB
SCF iter   2: F=-176768.780592 eV  dr2=1.78e1  M=0.000 μB ∫|m|=4.015 μB
SCF iter  11: F=-176777.311476 eV  dr2=7.80e-5  M=0.000 μB ∫|m|=0.068 μB
SCF iter  21: F=-176777.311647 eV  dr2=6.33e-11  M=0.000 μB ∫|m|=0.000 μB
SCF converged after 21 iterations
Magnetization: 0.0000 μB (273.0000 up, 273.0000 down)
Absolute magnetization: 0.0001 μB (∫|ρ↑−ρ↓|, with the PAW one-centre terms)
E sigma→0 (E₀):  -176777.311647 eV

Our DFT code, spin-polarised r²SCAN, polymorph F1-18, seeded moments: parallel (some lines and columns)
Crystal: 60 atoms, lattice volume = 1469.383 Å³
Starting moments: Σ|m| = 60 μB on 60 of 60 sites
SCF iter   1: F=-176736.220139 eV  dr2=6.69e1  M=0.000 μB ∫|m|=4.318 μB
SCF iter   2: F=-176769.487845 eV  dr2=1.68e1  M=0.000 μB ∫|m|=3.213 μB
SCF iter  11: F=-176777.090652 eV  dr2=8.73e-5  M=0.000 μB ∫|m|=0.080 μB
SCF iter  21: F=-176777.090859 eV  dr2=9.64e-11  M=0.000 μB ∫|m|=0.000 μB
SCF converged after 21 iterations
Magnetization: 0.0000 μB (273.0000 up, 273.0000 down)
Absolute magnetization: 0.0001 μB (∫|ρ↑−ρ↓|, with the PAW one-centre terms)
E sigma→0 (E₀):  -176777.090859 eV

Our DFT code, spin-polarised r²SCAN, polymorph F1-18, seeded moments: opposed 1 (some lines and columns)
Crystal: 60 atoms, lattice volume = 1469.383 Å³
Starting moments: Σ|m| = 60 μB on 60 of 60 sites
SCF iter   1: F=-176735.223499 eV  dr2=6.74e1  M=0.000 μB ∫|m|=5.247 μB
SCF iter   2: F=-176769.162360 eV  dr2=1.68e1  M=0.000 μB ∫|m|=4.261 μB
SCF iter  11: F=-176777.090671 eV  dr2=8.80e-5  M=0.000 μB ∫|m|=0.072 μB
SCF iter  21: F=-176777.090859 eV  dr2=8.98e-11  M=0.000 μB ∫|m|=0.000 μB
SCF converged after 21 iterations
Magnetization: 0.0000 μB (273.0000 up, 273.0000 down)
Absolute magnetization: 0.0001 μB (∫|ρ↑−ρ↓|, with the PAW one-centre terms)
E sigma→0 (E₀):  -176777.090859 eV

Our DFT code, spin-polarised r²SCAN, polymorph F1-18, seeded moments: opposed 2 (some lines and columns)
Crystal: 60 atoms, lattice volume = 1469.383 Å³
Starting moments: Σ|m| = 60 μB on 60 of 60 sites
SCF iter   1: F=-176735.266213 eV  dr2=6.74e1  M=0.000 μB ∫|m|=5.000 μB
SCF iter   2: F=-176769.203497 eV  dr2=1.68e1  M=0.000 μB ∫|m|=4.069 μB
SCF iter  11: F=-176777.090655 eV  dr2=8.92e-5  M=0.000 μB ∫|m|=0.077 μB
SCF iter  21: F=-176777.090859 eV  dr2=1.06e-10  M=0.000 μB ∫|m|=0.000 μB
SCF converged after 21 iterations
Magnetization: 0.0000 μB (273.0000 up, 273.0000 down)
Absolute magnetization: 0.0002 μB (∫|ρ↑−ρ↓|, with the PAW one-centre terms)
E sigma→0 (E₀):  -176777.090859 eV

Our DFT code, spin-polarised r²SCAN, polymorph F1-3, seeded moments: parallel (some lines and columns)
Crystal: 60 atoms, lattice volume = 1470.946 Å³
Starting moments: Σ|m| = 60 μB on 60 of 60 sites
SCF iter   1: F=-176733.554783 eV  dr2=7.08e1  M=0.000 μB ∫|m|=4.379 μB
SCF iter   2: F=-176768.846836 eV  dr2=1.81e1  M=0.000 μB ∫|m|=3.260 μB
SCF iter  12: F=-176777.356728 eV  dr2=8.37e-5  M=0.000 μB ∫|m|=0.028 μB
SCF iter  22: F=-176777.356792 eV  dr2=1.73e-10  M=0.000 μB ∫|m|=0.000 μB
SCF converged after 22 iterations
Magnetization: 0.0000 μB (273.0000 up, 273.0000 down)
Absolute magnetization: 0.0001 μB (∫|ρ↑−ρ↓|, with the PAW one-centre terms)
E sigma→0 (E₀):  -176777.356792 eV

Our DFT code, spin-polarised r²SCAN, polymorph F1-3, seeded moments: opposed 1 (some lines and columns)
Crystal: 60 atoms, lattice volume = 1470.946 Å³
Starting moments: Σ|m| = 60 μB on 60 of 60 sites
SCF iter   1: F=-176732.462547 eV  dr2=7.14e1  M=0.000 μB ∫|m|=5.270 μB
SCF iter   2: F=-176768.526307 eV  dr2=1.80e1  M=0.000 μB ∫|m|=4.349 μB
SCF iter  12: F=-176777.356733 eV  dr2=6.35e-5  M=0.000 μB ∫|m|=0.030 μB
SCF iter  22: F=-176777.356792 eV  dr2=1.67e-10  M=0.000 μB ∫|m|=0.000 μB
SCF converged after 22 iterations
Magnetization: 0.0000 μB (273.0000 up, 273.0000 down)
Absolute magnetization: 0.0001 μB (∫|ρ↑−ρ↓|, with the PAW one-centre terms)
E sigma→0 (E₀):  -176777.356792 eV

Our DFT code, spin-polarised r²SCAN, polymorph F1-3, seeded moments: opposed 2 (some lines and columns)
Crystal: 60 atoms, lattice volume = 1470.946 Å³
Starting moments: Σ|m| = 60 μB on 60 of 60 sites
SCF iter   1: F=-176732.526736 eV  dr2=7.14e1  M=0.000 μB ∫|m|=5.207 μB
SCF iter   2: F=-176768.565508 eV  dr2=1.80e1  M=0.000 μB ∫|m|=4.284 μB
SCF iter  12: F=-176777.356711 eV  dr2=8.07e-5  M=0.000 μB ∫|m|=0.034 μB
SCF iter  22: F=-176777.356792 eV  dr2=2.06e-10  M=0.000 μB ∫|m|=0.000 μB
SCF converged after 22 iterations
Magnetization: 0.0000 μB (273.0000 up, 273.0000 down)
Absolute magnetization: 0.0001 μB (∫|ρ↑−ρ↓|, with the PAW one-centre terms)
E sigma→0 (E₀):  -176777.356792 eV

Our DFT code, spin-polarised r²SCAN, polymorph S26 (state S88), seeded moments: parallel (some lines and columns)
Crystal: 60 atoms, lattice volume = 1485.477 Å³
Starting moments: Σ|m| = 60 μB on 60 of 60 sites
SCF iter   1: F=-176737.327530 eV  dr2=6.46e1  M=0.000 μB ∫|m|=4.340 μB
SCF iter   2: F=-176768.652314 eV  dr2=1.71e1  M=0.000 μB ∫|m|=3.231 μB
SCF iter  11: F=-176776.574473 eV  dr2=8.97e-5  M=0.000 μB ∫|m|=0.078 μB
SCF iter  21: F=-176776.574672 eV  dr2=1.12e-10  M=0.000 μB ∫|m|=0.000 μB
SCF converged after 21 iterations
Magnetization: 0.0000 μB (273.0000 up, 273.0000 down)
Absolute magnetization: 0.0001 μB (∫|ρ↑−ρ↓|, with the PAW one-centre terms)
E sigma→0 (E₀):  -176776.574672 eV

Our DFT code, spin-polarised r²SCAN, polymorph S26 (state S88), seeded moments: opposed 1 (some lines and columns)
Crystal: 60 atoms, lattice volume = 1485.477 Å³
Starting moments: Σ|m| = 60 μB on 60 of 60 sites
SCF iter   1: F=-176736.591851 eV  dr2=6.49e1  M=0.000 μB ∫|m|=5.080 μB
SCF iter   2: F=-176768.344025 eV  dr2=1.70e1  M=0.000 μB ∫|m|=4.209 μB
SCF iter  12: F=-176776.574613 eV  dr2=7.21e-5  M=0.000 μB ∫|m|=0.032 μB
SCF iter  22: F=-176776.574672 eV  dr2=8.14e-11  M=0.000 μB ∫|m|=0.000 μB
SCF converged after 22 iterations
Magnetization: 0.0000 μB (273.0000 up, 273.0000 down)
Absolute magnetization: 0.0001 μB (∫|ρ↑−ρ↓|, with the PAW one-centre terms)
E sigma→0 (E₀):  -176776.574672 eV

Our DFT code, spin-polarised r²SCAN, polymorph S26 (state S88), seeded moments: opposed 2 (some lines and columns)
Crystal: 60 atoms, lattice volume = 1485.477 Å³
Starting moments: Σ|m| = 60 μB on 60 of 60 sites
SCF iter   1: F=-176736.629086 eV  dr2=6.49e1  M=0.000 μB ∫|m|=4.902 μB
SCF iter   2: F=-176768.375207 eV  dr2=1.70e1  M=0.000 μB ∫|m|=4.046 μB
SCF iter  11: F=-176776.574476 eV  dr2=9.41e-5  M=0.000 μB ∫|m|=0.074 μB
SCF iter  21: F=-176776.574672 eV  dr2=1.64e-10  M=0.000 μB ∫|m|=0.000 μB
SCF converged after 21 iterations
Magnetization: 0.0000 μB (273.0000 up, 273.0000 down)
Absolute magnetization: 0.0002 μB (∫|ρ↑−ρ↓|, with the PAW one-centre terms)
E sigma→0 (E₀):  -176776.574672 eV

Our DFT code, spin-polarised r²SCAN, polymorph S44, seeded moments: parallel (some lines and columns)
Crystal: 60 atoms, lattice volume = 1488.605 Å³
Starting moments: Σ|m| = 60 μB on 60 of 60 sites
SCF iter   1: F=-176737.154439 eV  dr2=6.49e1  M=0.000 μB ∫|m|=4.347 μB
SCF iter   2: F=-176768.626301 eV  dr2=1.72e1  M=0.000 μB ∫|m|=3.234 μB
SCF iter  11: F=-176776.647819 eV  dr2=9.57e-5  M=0.000 μB ∫|m|=0.080 μB
SCF iter  21: F=-176776.648026 eV  dr2=1.12e-10  M=0.000 μB ∫|m|=0.000 μB
SCF converged after 21 iterations
Magnetization: 0.0000 μB (273.0000 up, 273.0000 down)
Absolute magnetization: 0.0001 μB (∫|ρ↑−ρ↓|, with the PAW one-centre terms)
E sigma→0 (E₀):  -176776.648026 eV

Our DFT code, spin-polarised r²SCAN, polymorph S44, seeded moments: opposed 1 (some lines and columns)
Crystal: 60 atoms, lattice volume = 1488.605 Å³
Starting moments: Σ|m| = 60 μB on 60 of 60 sites
SCF iter   1: F=-176736.401439 eV  dr2=6.52e1  M=0.000 μB ∫|m|=5.086 μB
SCF iter   2: F=-176768.315715 eV  dr2=1.71e1  M=0.000 μB ∫|m|=4.206 μB
SCF iter  11: F=-176776.647826 eV  dr2=9.56e-5  M=0.000 μB ∫|m|=0.076 μB
SCF iter  21: F=-176776.648026 eV  dr2=1.96e-10  M=0.000 μB ∫|m|=0.000 μB
SCF converged after 21 iterations
Magnetization: 0.0000 μB (273.0000 up, 273.0000 down)
Absolute magnetization: 0.0002 μB (∫|ρ↑−ρ↓|, with the PAW one-centre terms)
E sigma→0 (E₀):  -176776.648026 eV

Our DFT code, spin-polarised r²SCAN, polymorph S44, seeded moments: opposed 2 (some lines and columns)
Crystal: 60 atoms, lattice volume = 1488.605 Å³
Starting moments: Σ|m| = 60 μB on 60 of 60 sites
SCF iter   1: F=-176736.414882 eV  dr2=6.53e1  M=0.000 μB ∫|m|=4.888 μB
SCF iter   2: F=-176768.348232 eV  dr2=1.71e1  M=0.000 μB ∫|m|=3.985 μB
SCF iter  11: F=-176776.647835 eV  dr2=9.37e-5  M=0.000 μB ∫|m|=0.074 μB
SCF iter  21: F=-176776.648026 eV  dr2=1.59e-10  M=0.000 μB ∫|m|=0.000 μB
SCF converged after 21 iterations
Magnetization: 0.0000 μB (273.0000 up, 273.0000 down)
Absolute magnetization: 0.0002 μB (∫|ρ↑−ρ↓|, with the PAW one-centre terms)
E sigma→0 (E₀):  -176776.648026 eV

Our DFT code, spin-polarised r²SCAN, polymorph S8, seeded moments: parallel (some lines and columns)
Crystal: 60 atoms, lattice volume = 1468.093 Å³
Starting moments: Σ|m| = 60 μB on 60 of 60 sites
SCF iter   1: F=-176735.868623 eV  dr2=6.77e1  M=0.000 μB ∫|m|=4.335 μB
SCF iter   2: F=-176769.557632 eV  dr2=1.70e1  M=0.000 μB ∫|m|=3.205 μB
SCF iter  11: F=-176777.272158 eV  dr2=1.30e-4  M=0.000 μB ∫|m|=0.094 μB
SCF iter  21: F=-176777.272434 eV  dr2=2.15e-10  M=0.000 μB ∫|m|=0.000 μB
SCF converged after 21 iterations
Magnetization: 0.0000 μB (273.0000 up, 273.0000 down)
Absolute magnetization: 0.0001 μB (∫|ρ↑−ρ↓|, with the PAW one-centre terms)
E sigma→0 (E₀):  -176777.272434 eV

Our DFT code, spin-polarised r²SCAN, polymorph S8, seeded moments: opposed 1 (some lines and columns)
Crystal: 60 atoms, lattice volume = 1468.093 Å³
Starting moments: Σ|m| = 60 μB on 60 of 60 sites
SCF iter   1: F=-176734.917171 eV  dr2=6.82e1  M=0.000 μB ∫|m|=5.137 μB
SCF iter   2: F=-176769.237562 eV  dr2=1.70e1  M=0.000 μB ∫|m|=4.220 μB
SCF iter  11: F=-176777.272183 eV  dr2=1.31e-4  M=0.000 μB ∫|m|=0.084 μB
SCF iter  21: F=-176777.272434 eV  dr2=1.72e-10  M=0.000 μB ∫|m|=0.000 μB
SCF converged after 21 iterations
Magnetization: 0.0000 μB (273.0000 up, 273.0000 down)
Absolute magnetization: 0.0001 μB (∫|ρ↑−ρ↓|, with the PAW one-centre terms)
E sigma→0 (E₀):  -176777.272434 eV

Our DFT code, spin-polarised r²SCAN, polymorph S8, seeded moments: opposed 2 (some lines and columns)
Crystal: 60 atoms, lattice volume = 1468.093 Å³
Starting moments: Σ|m| = 60 μB on 60 of 60 sites
SCF iter   1: F=-176734.948721 eV  dr2=6.82e1  M=0.000 μB ∫|m|=4.999 μB
SCF iter   2: F=-176769.277302 eV  dr2=1.70e1  M=0.000 μB ∫|m|=4.065 μB
SCF iter  11: F=-176777.272171 eV  dr2=1.33e-4  M=0.000 μB ∫|m|=0.088 μB
SCF iter  21: F=-176777.272434 eV  dr2=1.84e-10  M=0.000 μB ∫|m|=0.000 μB
SCF converged after 21 iterations
Magnetization: 0.0000 μB (273.0000 up, 273.0000 down)
Absolute magnetization: 0.0001 μB (∫|ρ↑−ρ↓|, with the PAW one-centre terms)
E sigma→0 (E₀):  -176777.272434 eV
